# Powder patterns and thermal motion: K6Rb6Tl6Hg7Au7F32, polymorph S82

DFT here is VASP in r²SCAN+rVV10.

The nominal charges in K6Rb6Tl6Hg7Au7F32 are K +1, Rb +1, Tl +1, Hg +1, Au +1 and F -1.

Conventional cell of polymorph S82 at 300 K, from DFT's static cell and the learned potential's expansion by zero-point and thermal motion together
| Space group | a (Å) | b | c | α (°) | β | γ |
| --- | --- | --- | --- | --- | --- | --- |
| P1 | 6.942 | 11.212 | 17.119 | 108.7 | 98.0 | 95.3 |

Its highest X-ray peaks from 2θ = 3.1° to 70°, simulated for a wavelength of 1.5406 Å and lines 0.12° wide, each given by the reflection that adds the most at its top, and how far the learned potential's own cell would shift that
| h k l | d (Å) | 2θ (°) | Peak's height (highest = 100) | Shift in 2θ (°) |
| --- | --- | --- | --- | --- |
| 0 0 1 | 15.954 | 5.53 | 100 | 0.03 |
| 0 1 −1 | 10.568 | 8.36 | 26 | 0.03 |
| 0 0 2 | 7.977 | 11.08 | 8 | 0.06 |
| 0 1 −2 | 7.736 | 11.43 | 6 | 0.04 |
| 1 1 3 | 3.294 | 27.05 | 5 | 0.12 |
| 2 −3 4 | 2.329 | 38.62 | 6 | −0.10 |

Mean square displacements in S82 at 300 K, in the learned potential (Å²)
| F | K | Rb | Au | Hg | Tl |
| --- | --- | --- | --- | --- | --- |
| 0.0298 | 0.0254 | 0.0249 | 0.0165 | 0.0184 | 0.0175 |

Limits and warnings
Texture, absorption, anomalous scattering and diffuse scattering are left out.
Neutrons are strongly absorbed by natural Hg, and that absorption is left out.
In S82 44% of the rms force at 300 K isn't harmonic, so its values at that temperature and above are rough.
No separate long-range electric term is added to the phonons, so the splitting of longitudinal from transverse optical modes is missing at Γ and rough near it.
